# A search for the whole electrode reaction for F1-1: K6Rb6Tl6Hg7Au7F32

Its self-consistent runs, the preliminary ones and those for corrections included. Energies and band edges depend on the program, functional, cutoff and k-points
| Program | Functional | Cutoff (eV) | Cell | Å³/atom | k-points | Energy (eV) | Pressure (GPa) | Largest force (eV/Å) |
| --- | --- | --- | --- | --- | --- | --- | --- | --- |
| VASP | r2scan+rvv10 (spin) | 500 | Hg10Au12 | 20.494 | 6 | −1080.06531 |  | 0.0556 |
| VASP | r2scan+rvv10 | 600 | Hg10Au12 | 19.959 | 6 | −1080.37821 | 0.065 | 0.0091 |
| VASP | r2scan+rvv10 (spin) | 500 | Hg10Au12 | 19.959 | 15 | −1080.23804 |  | 0.0231 |
| VASP | r2scan+rvv10 | 500 | Hg10Au12 | 19.959 | 15 | −1080.23803 |  | 0.0203 |
| VASP | r2scan+rvv10 | 600 | Hg10Au12 | 19.959 | 21 | −1080.43556 | 0.022 | 0.0269 |
| VASP | r2scan+rvv10 (spin) | 500 | Hg2F2 | 18.699 | 12 | −108.46043 |  | 0.0770 |
| VASP | r2scan+rvv10 | 600 | Hg2F2 | 17.848 | 9 | −108.48273 | −0.116 | 0.0014 |
| VASP | r2scan+rvv10 | 600 | Hg2F2 | 17.848 | 34 | −108.48373 | 0.029 | 0.0025 |
| VASP | r2scan+rvv10 (spin) | 500 | Tl4F4 | 21.584 | 12 | −236.75973 |  | 0.0408 |
| VASP | r2scan+rvv10 | 600 | Tl4F4 | 20.552 | 10 | −236.77551 | −0.010 | 0.0044 |
| VASP | r2scan+rvv10 | 600 | Tl4F4 | 20.552 | 30 | −236.77499 | −0.029 | 0.0035 |
| VASP | r2scan+rvv10 (spin) | 500 | K8Tl4F20 | 15.714 | 6 | −416.19627 |  | 0.0569 |
| VASP | r2scan+rvv10 | 600 | K8Tl4F20 | 15.334 | 5 | −416.13934 | 0.049 | 0.0068 |
| VASP | r2scan+rvv10 | 600 | K8Tl4F20 | 15.334 | 16 | −416.14066 | 0.013 | 0.0072 |
| VASP | r2scan+rvv10 (spin) | 500 | K2Rb4Tl2F12 | 19.574 | 8 | −272.55321 |  | 0.0869 |
| VASP | r2scan+rvv10 | 600 | K2Rb4Tl2F12 | 19.142 | 5 | −272.49736 | −0.005 | 0.0040 |
| VASP | r2scan+rvv10 | 600 | K2Rb4Tl2F12 | 19.142 | 22 | −272.49731 | 0.004 | 0.0039 |
| VASP | r2scan+rvv10 (spin) | 500 | K1Au5 | 21.595 | 12 | −256.51823 |  | 0.0000 |
| VASP | r2scan+rvv10 | 600 | K1Au5 | 20.891 | 12 | −256.55530 | 0.002 | 0.0000 |
| VASP | r2scan+rvv10 (spin) | 500 | K1Au5 | 20.891 | 28 | −256.52547 |  | 0.0000 |
| VASP | r2scan+rvv10 | 500 | K1Au5 | 20.891 | 28 | −256.52547 |  | 0.0000 |
| VASP | r2scan+rvv10 | 600 | K1Au5 | 20.891 | 40 | −256.56740 | −0.114 | 0.0000 |
| VASP | r2scan+rvv10 | 600 | K1Au5 | 20.997 | 40 | −256.59345 | −0.085 | 0.0000 |
| VASP | r2scan+rvv10 (spin) | 500 | K1F1 | 18.802 | 10 | −16.90107 |  | 0.0000 |
| VASP | r2scan+rvv10 | 600 | K1F1 | 18.371 | 10 | −16.90203 | 0.036 | 0.0000 |
| VASP | r2scan+rvv10 | 600 | K1F1 | 18.371 | 29 | −16.90196 | 0.000 | 0.0000 |
| VASP | r2scan+rvv10 (spin) | 500 | Li1F1 | 8.176 | 20 | −13.27824 |  | 0.0000 |
| VASP | r2scan+rvv10 | 600 | Li1F1 | 7.865 | 16 | −13.28396 | 0.098 | 0.0000 |
| VASP | r2scan+rvv10 | 600 | Li1F1 | 7.865 | 56 | −13.28395 | −0.220 | 0.0000 |
| VASP | r2scan+rvv10 (spin) | 500 | Rb1F1 | 22.331 | 10 | −24.49801 |  | 0.0000 |
| VASP | r2scan+rvv10 | 600 | Rb1F1 | 21.888 | 8 | −24.49713 | 0.018 | 0.0000 |
| VASP | r2scan+rvv10 | 600 | Rb1F1 | 21.888 | 22 | −24.49712 | 0.020 | 0.0000 |
| VASP | r2scan+rvv10 (spin) | 500 | Au2Hg6Rb2 | 29.989 | 7 | −424.41693 |  | 0.0905 |
| VASP | r2scan+rvv10 | 600 | Au2Hg6Rb2 | 28.612 | 12 | −424.82521 | −0.012 | 0.0100 |
| VASP | r2scan+rvv10 (spin) | 500 | Au2Hg6Rb2 | 28.612 | 24 | −424.78522 |  | 0.0547 |
| VASP | r2scan+rvv10 | 500 | Au2Hg6Rb2 | 28.612 | 24 | −424.78522 |  | 0.0547 |
| VASP | r2scan+rvv10 | 600 | Au2Hg6Rb2 | 28.612 | 39 | −424.84717 | −0.077 | 0.0772 |
| VASP | r2scan+rvv10 (spin) | 500 | Rb1Tl6Au4 | 26.850 | 9 | −530.39840 |  | 0.0810 |
| VASP | r2scan+rvv10 | 600 | Rb1Tl6Au4 | 25.902 | 9 | −530.51263 | 0.029 | 0.0163 |
| VASP | r2scan+rvv10 (spin) | 500 | Rb1Tl6Au4 | 25.902 | 16 | −530.54087 |  | 0.1074 |
| VASP | r2scan+rvv10 | 500 | Rb1Tl6Au4 | 25.902 | 16 | −530.54088 |  | 0.1087 |
| VASP | r2scan+rvv10 | 600 | Rb1Tl6Au4 | 25.902 | 25 | −530.61104 | −0.019 | 0.1164 |
| VASP | r2scan+rvv10 (spin) | 500 | Au2Tl2 | 24.145 | 20 | −204.35172 |  | 0.1104 |
| VASP | r2scan+rvv10 | 600 | Au2Tl2 | 23.017 | 28 | −204.34654 | 0.014 | 0.0062 |
| VASP | r2scan+rvv10 (spin) | 500 | Au2Tl2 | 23.017 | 84 | −204.21382 |  | 0.1192 |
| VASP | r2scan+rvv10 | 500 | Au2Tl2 | 23.017 | 84 | −204.21381 |  | 0.1165 |
| VASP | r2scan+rvv10 | 600 | Au2Tl2 | 23.017 | 342 | −204.23861 | 0.277 | 0.0861 |
| VASP | r2scan+rvv10 (spin) | 500 | Tl2Hg4Au2 | 24.692 | 15 | −399.08031 |  | 0.0841 |
| VASP | r2scan+rvv10 | 600 | Tl2Hg4Au2 | 23.742 | 17 | −399.30824 | 0.022 | 0.0079 |
| VASP | r2scan+rvv10 (spin) | 500 | Tl2Hg4Au2 | 23.742 | 44 | −399.11837 |  | 0.0524 |
| VASP | r2scan+rvv10 | 500 | Tl2Hg4Au2 | 23.742 | 44 | −399.11837 |  | 0.0513 |
| VASP | r2scan+rvv10 | 600 | Tl2Hg4Au2 | 23.742 | 84 | −399.15411 | 0.511 | 0.0646 |
| VASP | r2scan+rvv10 (spin) | 500 | K1Rb1Au10 | 21.796 | 9 | −520.75889 |  | 0.1212 |
| VASP | r2scan+rvv10 | 600 | K1Rb1Au10 | 21.278 | 12 | −520.76267 | 0.020 | 0.0017 |
| VASP | r2scan+rvv10 (spin) | 500 | K1Rb1Au10 | 21.278 | 28 | −520.67332 |  | 0.0490 |
| VASP | r2scan+rvv10 | 500 | K1Rb1Au10 | 21.278 | 28 | −520.67331 |  | 0.0493 |
| VASP | r2scan+rvv10 | 600 | K1Rb1Au10 | 21.278 | 42 | −520.67430 | 0.141 | 0.0183 |
| VASP | r2scan+rvv10 (spin) | 500 | K5Rb1F6 | 19.440 | 10 | −108.92298 |  | 0.0565 |
| VASP | r2scan+rvv10 | 600 | K5Rb1F6 | 18.956 | 7 | −108.95363 | −0.000 | 0.0014 |
| VASP | r2scan+rvv10 | 600 | K5Rb1F6 | 18.956 | 33 | −108.95389 | 0.008 | 0.0014 |
| VASP | r2scan+rvv10 (spin) | 500 | K1Rb5F6 | 21.694 | 10 | −139.33843 |  | 0.0227 |
| VASP | r2scan+rvv10 | 600 | K1Rb5F6 | 21.302 | 8 | −139.34157 | −0.003 | 0.0011 |
| VASP | r2scan+rvv10 | 600 | K1Rb5F6 | 21.302 | 33 | −139.34181 | 0.002 | 0.0014 |
